# A pull to the peak of the stress for S1: Ag4B2OF8

Its self-consistent runs, the preliminary ones and those for corrections included. Energies and band edges depend on the cutoff and k-points, and different programs and functionals share no zero. A gap that is reported also takes in k-points off these meshes
| Program | Functional | Cutoff (eV) | Cell | Å³/atom | k-points | Energy (eV) | Band edges on its mesh (eV) | Pressure (GPa) | Largest force (eV/Å) |
| --- | --- | --- | --- | --- | --- | --- | --- | --- | --- |
| Our DFT code | r2scan+rvv10 | 500 | Ag8B4O2F16 | 12.478 | 12 | −75539.56317 | 7.0458 8.5397 | −0.001 | 0.0003 |
| Our DFT code | r2scan+rvv10 | 500 | Ag8B4O2F16 | 12.478 | 38 | −75539.56318 | 7.0315 8.5397 | −0.001 | 0.0002 |
| Our DFT code | r2scan+rvv10 | 500 | Ag8B4O2F16 | 12.532 | 17 | −75539.55994 | 6.9637 8.4688 | −0.228 | 0.0016 |
| Our DFT code | r2scan+rvv10 | 500 | Ag8B4O2F16 | 12.658 | 17 | −75539.54849 | 6.8211 8.3175 | −0.737 | 0.0013 |
| Our DFT code | r2scan+rvv10 | 500 | Ag8B4O2F16 | 12.658 | 17 | −75539.54788 | 6.8161 8.3101 | −0.778 | 0.0011 |
| Our DFT code | r2scan+rvv10 | 500 | Ag8B4O2F16 | 12.532 | 17 | −75539.55408 | 6.9606 8.4632 | −0.252 | 0.0004 |
| Our DFT code | r2scan+rvv10 | 500 | Ag8B4O2F16 | 12.496 | 17 | −75539.56053 | 7.0057 8.5134 | −0.069 | 0.0008 |
| Our DFT code | r2scan+rvv10 | 500 | Ag8B4O2F16 | 12.498 | 17 | −75539.56055 | 7.0036 8.5112 | −0.077 | 0.0012 |
| Our DFT code | r2scan+rvv10 | 500 | Ag8B4O2F16 | 12.546 | 17 | −75539.52301 | 6.9276 8.4294 | −0.267 | 0.0018 |
| Our DFT code | r2scan+rvv10 | 500 | Ag8B4O2F16 | 12.552 | 17 | −75539.52307 | 6.9200 8.4220 | −0.293 | 0.0008 |
| Our DFT code | r2scan+rvv10 | 500 | Ag8B4O2F16 | 12.603 | 17 | −75539.40670 | 6.8277 8.3072 | −0.578 | 0.0014 |
| Our DFT code | r2scan+rvv10 | 500 | Ag8B4O2F16 | 12.609 | 17 | −75539.40692 | 6.8201 8.3011 | −0.597 | 0.0019 |
| Our DFT code | r2scan+rvv10 | 500 | Ag8B4O2F16 | 12.641 | 17 | −75539.20603 | 6.7510 8.1883 | −0.921 | 0.0012 |
| Our DFT code | r2scan+rvv10 | 500 | Ag8B4O2F16 | 12.663 | 17 | −75539.20666 | 6.7224 8.1638 | −0.990 | 0.0010 |
| Our DFT code | r2scan+rvv10 | 500 | Ag8B4O2F16 | 12.693 | 17 | −75538.90888 | 6.6648 8.0459 | −1.348 | 0.0018 |
| Our DFT code | r2scan+rvv10 | 500 | Ag8B4O2F16 | 12.714 | 17 | −75538.90938 | 6.6368 8.0205 | −1.421 | 0.0011 |
| Our DFT code | r2scan+rvv10 | 500 | Ag8B4O2F16 | 12.742 | 17 | −75538.49764 | 6.5989 7.9113 | −1.701 | 0.0038 |
| Our DFT code | r2scan+rvv10 | 500 | Ag8B4O2F16 | 12.801 | 17 | −75538.49956 | 6.5296 7.8392 | −1.930 | 0.0065 |
| Our DFT code | r2scan+rvv10 | 500 | Ag8B4O2F16 | 12.811 | 17 | −75538.49968 | 6.5182 7.8335 | −1.953 | 0.0094 |
| Our DFT code | r2scan+rvv10 | 500 | Ag8B4O2F16 | 12.888 | 17 | −75537.96662 | 6.4496 7.6804 | −2.282 | 0.0064 |
| Our DFT code | r2scan+rvv10 | 500 | Ag8B4O2F16 | 12.954 | 17 | −75537.96914 | 6.3781 7.6050 | −2.535 | 0.0043 |
| Our DFT code | r2scan+rvv10 | 500 | Ag8B4O2F16 | 13.081 | 17 | −75537.31681 | 6.3100 7.4097 | −2.923 | 0.0096 |
| Our DFT code | r2scan+rvv10 | 500 | Ag8B4O2F16 | 13.123 | 17 | −75537.31806 | 6.2644 7.3631 | −3.082 | 0.0052 |
| Our DFT code | r2scan+rvv10 | 500 | Ag8B4O2F16 | 13.279 | 17 | −75536.55748 | 6.1880 7.1438 | −3.441 | 0.0074 |
| Our DFT code | r2scan+rvv10 | 500 | Ag8B4O2F16 | 13.279 | 33 | −75536.55748 | 6.1879 7.1438 | −3.441 | 0.0074 |
| Our DFT code | r2scan+rvv10 | 500 | Ag8B4O2F16 | 13.314 | 33 | −75536.55851 | 6.1535 7.1042 | −3.557 | 0.0015 |
| Our DFT code | r2scan+rvv10 | 500 | Ag8B4O2F16 | 13.493 | 33 | −75535.75382 | 6.0441 6.9614 | −2.838 | 0.0045 |
| Our DFT code | r2scan+rvv10 | 500 | Ag8B4O2F16 | 13.746 | 33 | −75535.77535 | 5.7249 6.7624 | −3.170 | 0.0038 |
| Our DFT code | r2scan+rvv10 | 500 | Ag8B4O2F16 | 13.792 | 17 | −75535.77637 | 5.6813 6.7276 | −3.275 | 0.0041 |
| Our DFT code | r2scan+rvv10 | 500 | Ag8B4O2F16 | 13.220 | 17 | −75536.95069 | 6.2042 7.2283 | −3.353 | 0.0067 |
| Our DFT code | r2scan+rvv10 | 500 | Ag8B4O2F16 | 13.552 | 33 | −75536.13968 | 5.9117 6.8361 | −3.993 | 0.0042 |
| Our DFT code | r2scan+rvv10 | 500 | Ag8B4O2F16 | 13.426 | 33 | −75536.14451 | 6.0728 6.9543 | −3.734 | 0.0084 |
| Our DFT code | r2scan+rvv10 | 500 | Ag8B4O2F16 | 13.370 | 33 | −75536.35389 | 6.1180 7.0349 | −3.681 | 0.0070 |
| Our DFT code | r2scan+rvv10 | 500 | Ag8B4O2F16 | 13.609 | 33 | −75535.96012 | 5.8632 6.8715 | −3.142 | 0.0067 |
| Our DFT code | r2scan+rvv10 | 500 | Ag8B4O2F16 | 13.675 | 17 | −75535.96200 | 5.7822 6.8219 | −3.240 | 0.0068 |
